# Excerpts of the DFT runs: Ra2HoIn2I13

Calculated with VASP (r²SCAN+rVV10).

The nominal charges in Ra2HoIn2I13 are Ra +2, Ho +3, In +3 and I -1.

VASP, the last line of OSZICAR for every state that had DFT:
polymorph S1, state S9, 36 atoms: 1 F= -.10895589E+04 E0= -.10895589E+04  d E =-.591401E-28
    E0 / atoms = -1089.55890 / 36 = -30.26553 eV
polymorph S1, state S1, 36 atoms: 1 F= -.10895466E+04 E0= -.10895466E+04  d E =-.583801E-13
    E0 / atoms = -1089.54660 / 36 = -30.26518 eV
polymorph S18, state S18, 36 atoms: 1 F= -.10895458E+04 E0= -.10895458E+04  d E =-.680670E-30
    E0 / atoms = -1089.54580 / 36 = -30.26516 eV
polymorph F1, state F1-1, 36 atoms: 1 F= -.10895431E+04 E0= -.10895431E+04  d E =-.219520E-21
    E0 / atoms = -1089.54310 / 36 = -30.26509 eV
polymorph S2, state S2, 36 atoms: 1 F= -.10895283E+04 E0= -.10895283E+04  d E =-.255506E-12
    E0 / atoms = -1089.52830 / 36 = -30.26467 eV
polymorph S6, state S6, 54 atoms: 1 F= -.16341703E+04 E0= -.16341703E+04  d E =-.106828E-22
    E0 / atoms = -1634.17030 / 54 = -30.26241 eV
polymorph S1, state S17, 36 atoms: 1 F= -.10893407E+04 E0= -.10893407E+04  d E =-.296418E-26
    E0 / atoms = -1089.34070 / 36 = -30.25946 eV
polymorph S8, state S8, 36 atoms: 1 F= -.10892873E+04 E0= -.10892873E+04  d E =-.494273E-17
    E0 / atoms = -1089.28730 / 36 = -30.25798 eV
polymorph S103, state S103, 18 atoms: 1 F= -.54458885E+03 E0= -.54458885E+03  d E =-.106042E-22
    E0 / atoms = -544.58885 / 18 = -30.25494 eV
polymorph S10, state S10, 36 atoms: 1 F= -.10890597E+04 E0= -.10890597E+04  d E =-.345798E-15
    E0 / atoms = -1089.05970 / 36 = -30.25166 eV
polymorph F2, state F2-1, 36 atoms: 1 F= -.10890432E+04 E0= -.10890432E+04  d E =-.205915E-20
    E0 / atoms = -1089.04320 / 36 = -30.25120 eV
polymorph S21, state S21, 36 atoms: 1 F= -.10890118E+04 E0= -.10890118E+04  d E =-.465033E-15
    E0 / atoms = -1089.01180 / 36 = -30.25033 eV
polymorph S15, state S15, 54 atoms: 1 F= -.16334733E+04 E0= -.16334733E+04  d E =-.212044E-21
    E0 / atoms = -1633.47330 / 54 = -30.24951 eV
polymorph S129, state S129, 36 atoms: 1 F= -.10889185E+04 E0= -.10889185E+04  d E =-.325795E-13
    E0 / atoms = -1088.91850 / 36 = -30.24774 eV
polymorph F1, state F1-SQS, 36 atoms: 1 F= -.10879102E+04 E0= -.10879102E+04  d E =-.113038E-14
    E0 / atoms = -1087.91020 / 36 = -30.21973 eV
The same for the competing phases that are in no reaction up to 1200 K:
IIn (a lone molecule), 2 atoms: 1 F= -.46269182E+02 E0= -.46269182E+02  d E =-.106249E-13
    E0 / atoms = -46.26918 / 2 = -23.13459 eV
HoI3 (a lone molecule), 4 atoms: 1 F= -.10920624E+03 E0= -.10920624E+03  d E =-.168013E-17
    E0 / atoms = -109.20624 / 4 = -27.30156 eV
I2Ra (a lone molecule), 3 atoms: 1 F= -.11561837E+03 E0= -.11561837E+03  d E =-.424883E-26
    E0 / atoms = -115.61837 / 3 = -38.53946 eV

VASP's OSZICAR for state S1:
       N       E                     dE             d eps       ncg     rms          rms(c)
DAV:   1    -0.108954700992E+04   -0.10895E+04   -0.91231E+00  6880   0.127E+01    0.615E+00
DAV:   2    -0.108954883671E+04   -0.18268E-02   -0.76766E-01  7520   0.760E+00    0.469E+00
DAV:   3    -0.108954202361E+04    0.68131E-02   -0.18485E-01  7520   0.290E+00    0.188E+00
DAV:   4    -0.108954574196E+04   -0.37183E-02   -0.55088E-02  7520   0.170E+00    0.999E-01
DAV:   5    -0.108954649475E+04   -0.75280E-03   -0.10578E-02  7520   0.754E-01    0.767E-01
DAV:   6    -0.108954629444E+04    0.20031E-03   -0.38365E-03  7520   0.499E-01    0.190E-01
DAV:   7    -0.108954645220E+04   -0.15775E-03   -0.23786E-03  7520   0.278E-01    0.247E-01
DAV:   8    -0.108954651388E+04   -0.61685E-04   -0.74338E-04  7472   0.206E-01    0.231E-01
DAV:   9    -0.108954654076E+04   -0.26878E-04   -0.26066E-04  4472   0.106E-01    0.233E-01
DAV:  10    -0.108954654621E+04   -0.54450E-05   -0.12101E-04  3680   0.758E-02    0.193E-01
DAV:  11    -0.108954662817E+04   -0.81961E-04   -0.61741E-04  6248   0.147E-01    0.349E-01
DAV:  12    -0.108954660479E+04    0.23376E-04   -0.22504E-04  6152   0.901E-02    0.317E-01
DAV:  13    -0.108954659636E+04    0.84299E-05   -0.19650E-05  3440   0.532E-02
   1 F= -.10895466E+04 E0= -.10895466E+04  d E =-.583801E-13

VASP's OUTCAR for state S1, positions and forces, with the atoms in the order In In In In I I I I I I I I I I I I I I I I I I I I I I I I I I Ho Ho Ra Ra Ra Ra:
 POSITION                                       TOTAL-FORCE (eV/Angst)
 -----------------------------------------------------------------------------------
      8.03530     -5.13897     12.33208        -0.019681      0.006544     -0.004144
     -3.59200      8.85815      2.35998         0.004552     -0.018724      0.008340
      5.73099      3.09485      5.00242         0.006437     -0.017573      0.007393
     -1.31006      0.64591      9.69358         0.000377     -0.005756      0.013694
      0.90972      2.04923      8.89332        -0.017212      0.013895     -0.011122
      5.29096      0.16258     11.43742         0.001696     -0.015089      0.001371
     -2.12821      4.89388     10.80113         0.008147     -0.001572     -0.026251
      4.48551     -3.19075     13.94702        -0.045324     -0.009699     -0.008041
      3.75994     -2.05156      8.12257        -0.001175     -0.049077      0.021521
      8.74734     -3.16688     14.06331         0.008884     -0.004273     -0.015514
      7.44028      6.25509      1.49734         0.080565      0.006899      0.045945
      4.27572      1.58804      6.73207         0.020475     -0.014978     -0.006402
      1.01131     -0.76111      4.93104         0.001450      0.025873     -0.008462
      1.40611     -1.36992     11.68409        -0.019804     -0.032573      0.012983
      6.74831     -3.74759     10.26465        -0.013193     -0.011873      0.010433
      7.44998      1.37954      3.73891        -0.013063      0.004999      0.006886
     10.72263     -0.00435      0.85717         0.006531      0.001614     -0.003331
      3.60825     -0.19251      1.04941        -0.008746      0.006423     -0.011666
      3.58098      7.72674      3.43215         0.011256     -0.008247     -0.012716
     -0.20609      3.16814      4.10112        -0.009019      0.001598      0.018226
      2.41849      5.42713      6.60954        -0.027052     -0.026227      0.003536
      1.10370      5.55691      0.78182        -0.028588     -0.037075     -0.006134
      6.81313      5.43157      5.88485         0.032879     -0.023105      0.004669
     -1.37509     -1.77900      8.38470         0.048284     -0.000300      0.034159
      1.41560      2.99410     13.24423        -0.023258      0.036805     -0.013565
     -2.01715      0.79461     12.27366         0.007535     -0.006283     -0.008168
     -0.53213      7.38495      4.35600        -0.035130     -0.066951     -0.035439
      3.94318      3.62256      2.91147        -0.016988      0.003065     -0.000308
      5.27026      4.25287     11.03870         0.032923      0.025195      0.047949
      7.96072      1.92851      8.18811         0.008468      0.057665      0.045932
      4.06526     -2.48280     11.06475         0.014314      0.028115     -0.016278
      1.60375      5.44386      3.72305         0.016625      0.093457      0.026639
      0.94086     -4.34095     13.75783        -0.000506      0.008381     -0.030472
      3.58479      0.30855     14.55784        -0.021586      0.011135     -0.005578
     -1.11997      4.62638      7.22657         0.031397      0.064191     -0.013447
      6.92770     -1.06469      6.41116        -0.042472     -0.046478     -0.072638
 -----------------------------------------------------------------------------------
    total drift:                                0.007609     -0.003268      0.014650
